# Phonons of Ge5F12 in DFT: Np5Ge4F28

Calculated with VASP (r²SCAN+rVV10) and phonopy.

## The displacements

| Run | Atom | Displacement (Å) | Energy above the undisplaced cell (meV) | Restoring force over displacement (eV/Å²) | Electronic steps |
| --- | --- | --- | --- | --- | --- |
| 1 | Ge 1 | 0.0009 −0.0140 −0.0142 | 6.63 | 7.641 | 5 |
| 2 | Ge 1 | −0.0009 −0.0140 0.0142 | 6.41 | 8.097 | 16 |
| 3 | Ge 1 | −0.0143 0.0000 −0.0139 | 8.22 | 14.773 | 5 |
| 4 | Ge 9 | 0.0009 −0.0140 −0.0142 | 14.04 | 46.485 | 18 |
| 5 | Ge 9 | −0.0009 −0.0140 0.0142 | 11.16 | 32.275 | 5 |
| 6 | Ge 9 | −0.0143 0.0000 −0.0139 | 13.13 | 41.567 | 15 |
| 7 | Ge 13 | 0.0009 −0.0140 −0.0142 | 7.50 | 15.796 | 17 |
| 8 | Ge 13 | −0.0009 −0.0140 0.0142 | 7.70 | 12.705 | 12 |
| 9 | Ge 13 | −0.0143 0.0000 −0.0139 | 6.30 | 7.466 | 5 |
| 10 | F 21 | 0.0009 −0.0140 −0.0142 | 6.80 | 10.636 | 17 |
| 11 | F 21 | −0.0009 −0.0140 0.0142 | 5.32 | 4.077 | 5 |
| 12 | F 21 | −0.0143 0.0000 −0.0139 | 5.63 | 3.748 | 5 |
| 13 | F 29 | 0.0009 −0.0140 −0.0142 | 8.90 | 21.529 | 22 |
| 14 | F 29 | −0.0009 −0.0140 0.0142 | 5.67 | 4.261 | 5 |
| 15 | F 29 | −0.0143 0.0000 −0.0139 | 7.11 | 12.619 | 18 |
| 16 | F 37 | 0.0009 −0.0140 −0.0142 | 5.91 | 4.939 | 18 |
| 17 | F 37 | −0.0009 −0.0140 0.0142 | 7.51 | 12.082 | 14 |
| 18 | F 37 | −0.0143 0.0000 −0.0139 | 6.60 | 10.845 | 18 |
| 19 | F 41 | 0.0009 −0.0140 −0.0142 | 5.87 | 5.075 | 19 |
| 20 | F 41 | −0.0009 −0.0140 0.0142 | 5.90 | 4.994 | 5 |
| 21 | F 41 | −0.0143 0.0000 −0.0139 | 6.24 | 6.718 | 24 |
| 22 | F 49 | 0.0009 −0.0140 −0.0142 | 6.23 | 7.673 | 26 |
| 23 | F 49 | −0.0009 −0.0140 0.0142 | 5.93 | 6.143 | 5 |
| 24 | F 49 | −0.0143 0.0000 −0.0139 | 5.83 | 5.439 | 18 |
| 25 | F 57 | 0.0009 −0.0140 −0.0142 | 5.92 | 5.721 | 19 |
| 26 | F 57 | −0.0009 −0.0140 0.0142 | 6.34 | 9.521 | 16 |
| 27 | F 57 | −0.0143 0.0000 −0.0139 | 5.86 | 5.746 | 25 |
| 28 | Ge 1 | −0.0009 0.0140 0.0142 | 6.22 | 8.845 | 16 |
| 29 | Ge 1 | 0.0009 0.0140 −0.0142 | 6.48 | 8.673 | 12 |
| 30 | Ge 1 | 0.0143 0.0000 0.0139 | 7.61 | 16.595 | 40 |
| 31 | Ge 13 | −0.0009 0.0140 0.0142 | 7.84 | 13.365 | 17 |
| 32 | Ge 13 | 0.0009 0.0140 −0.0142 | 7.48 | 15.164 | 13 |
| 33 | Ge 13 | 0.0143 0.0000 0.0139 | 6.01 | 6.230 | 18 |
| 34 | F 21 | −0.0009 0.0140 0.0142 | 7.17 | 11.804 | 5 |
| 35 | F 21 | 0.0009 0.0140 −0.0142 | 5.78 | 4.116 | 13 |
| 36 | F 21 | 0.0143 0.0000 0.0139 | 5.33 | 3.745 | 5 |
| 37 | F 29 | −0.0009 0.0140 0.0142 | 9.63 | 24.002 | 12 |
| 38 | F 29 | 0.0009 0.0140 −0.0142 | 5.48 | 4.322 | 23 |
| 39 | F 29 | 0.0143 0.0000 0.0139 | 7.57 | 13.342 | 5 |
| 40 | F 37 | −0.0009 0.0140 0.0142 | 5.57 | 5.031 | 5 |
| 41 | F 37 | 0.0009 0.0140 −0.0142 | 6.72 | 11.616 | 13 |
| 42 | F 37 | 0.0143 0.0000 0.0139 | 7.29 | 11.378 | 5 |
| 43 | F 41 | −0.0009 0.0140 0.0142 | 5.62 | 4.927 | 18 |
| 44 | F 41 | 0.0009 0.0140 −0.0142 | 5.60 | 5.093 | 5 |
| 45 | F 41 | 0.0143 0.0000 0.0139 | 5.98 | 6.791 | 19 |
| 46 | F 49 | −0.0009 0.0140 0.0142 | 6.39 | 7.912 | 5 |
| 47 | F 49 | 0.0009 0.0140 −0.0142 | 5.93 | 5.903 | 15 |
| 48 | F 49 | 0.0143 0.0000 0.0139 | 5.81 | 5.629 | 5 |
| 49 | F 57 | −0.0009 0.0140 0.0142 | 5.83 | 5.750 | 17 |
| 50 | F 57 | 0.0009 0.0140 −0.0142 | 7.01 | 9.797 | 5 |
| 51 | F 57 | 0.0143 0.0000 0.0139 | 5.93 | 5.769 | 23 |
| 52 | Ge 9 | −0.0009 0.0140 0.0142 | 14.02 | 46.487 | 15 |
| 53 | Ge 9 | 0.0009 0.0140 −0.0142 | 11.14 | 32.284 | 16 |
| 54 | Ge 9 | 0.0143 0.0000 0.0139 | 13.13 | 41.570 | 20 |

Beyond their steps' own cost, the displaced supercells lie about 4.7 meV above the undisplaced one, or 0.070 meV/atom. The energies that are counted from it include that offset.

## The run that the report quotes

```
DAV:  12    -0.562642755888E+03    0.30843E-03   -0.71712E-04  1032   0.771E-01    0.416E-01
DAV:  13    -0.562642732806E+03    0.23081E-04   -0.19158E-04  1048   0.313E-01    0.285E-01
DAV:  14    -0.562642738487E+03   -0.56808E-05   -0.62690E-05   768   0.203E-01    0.201E-01
DAV:  15    -0.562642788805E+03   -0.50318E-04   -0.22694E-04  1088   0.433E-01    0.372E-02
DAV:  16    -0.562642816992E+03   -0.28187E-04   -0.12015E-04  1072   0.571E-02    0.214E-02
DAV:  17    -0.562642806953E+03    0.10038E-04   -0.81281E-06   560   0.491E-02    0.341E-02
DAV:  18    -0.562642807269E+03   -0.31505E-06   -0.34106E-06   480   0.103E-02
   1 F= -.56264281E+03 E0= -.56264281E+03  d E =-.115896E-11
```

```
  FREE ENERGIE OF THE ION-ELECTRON SYSTEM (eV)
  ---------------------------------------------------
  free  energy   TOTEN  =      -562.64280727 eV

  energy  without entropy=     -562.64280727  energy(sigma->0) =     -562.64280727
 POSITION                                       TOTAL-FORCE (eV/Angst)
 -----------------------------------------------------------------------------------
     -6.28492     -7.09560    -10.54447         0.003314     -0.010269      0.009379
     -6.76838     -7.09560     -2.89846         0.013314     -0.019453     -0.004318
     -1.30562    -10.87298     -0.89561        -0.011029     -0.010905     -0.000277
     -1.30562     -3.31822     -0.89561        -0.001285     -0.009353     -0.010580
     -1.06389     -8.01392     -4.71861        -0.012531      0.017067      0.005230
     -1.54735     -8.01392      2.92740        -0.002598      0.007978     -0.008461
     -6.52665    -11.79130     -6.72146         0.004756      0.014198      0.002903
     -6.52665     -4.23654     -6.72146         0.014580      0.015808     -0.007569
     -4.46207     -8.57552     -1.39199        -0.060602     -0.226186     -0.320843
     -3.97862     -8.57552     -9.03800        -0.004196      0.000465     -0.005239
     -3.61193    -12.35290     -2.40207         0.001942      0.003953      0.011683
     -3.61193     -4.79814     -2.40207         0.005846     -0.003160      0.004805
     -3.85365     -6.53400      1.42093        -0.042556     -0.193956     -0.265106
     -3.37020     -6.53400     -6.22508         0.002918      0.003036      0.008612
     -4.22034    -10.31138     -5.21500        -0.005670      0.004946     -0.003146
     -4.22034     -2.75662     -5.21500        -0.001753     -0.002309     -0.009759
     -4.79478     -6.29940     -8.31072        -0.011747      0.017896     -0.004303
     -5.27823     -6.29940     -0.66471         0.012857     -0.054047     -0.015556
     -2.79577    -10.07678     -3.12935         0.006113      0.022808      0.010653
     -2.79577     -2.52202     -3.12935         0.011039      0.013637      0.003403
     -6.95922     -9.15533     -5.02452         0.008168      0.008610      0.000740
     -6.47577     -9.15533    -12.67053        -0.001468      0.001907     -0.002319
     -1.11478     -5.37795      1.23046         0.003688      0.004974      0.004670
     -1.11478    -12.93271      1.23046        -0.013182      0.007788      0.000266
     -1.35650     -5.95419      5.05346        -0.005848     -0.004391     -0.002450
     -0.87305     -5.95419     -2.59255        -0.015434     -0.011158     -0.005497
     -6.71749     -2.17681     -8.84753         0.018077     -0.005737     -0.000347
     -6.71749     -9.73157     -8.84753         0.001021     -0.002646     -0.004747
     -6.70717    -14.20146     -5.59038        -0.001255     -0.002303     -0.002293
     -6.70717     -6.64670     -5.59038         0.006873     -0.010289     -0.003686
     -0.88337    -10.42408     -5.84970         0.004923      0.003193      0.010323
     -1.36683    -10.42408      1.79631        -0.006508     -0.005777      0.003914
     -1.12510     -8.46282     -2.02669        -0.008254      0.008344      0.006181
     -1.12510     -0.90806     -2.02669        -0.000167      0.000534      0.004773
     -6.46545     -4.68544     -9.41338         0.012626      0.016459      0.000238
     -6.94890     -4.68544     -1.76737         0.001034      0.007286     -0.006270
     -5.10627     -8.33556     -6.77946        -0.010229     -0.005955      0.011432
     -5.58973     -8.33556      0.86655         0.001757     -0.030744     -0.030762
     -2.48427    -12.11294     -4.66062         0.005859      0.000967      0.001355
     -2.48427     -4.55818     -4.66062         0.009880     -0.008579     -0.009243
     -2.24254     -6.77396     -8.48362         0.006635      0.008659     -0.002468
     -2.72600     -6.77396     -0.83761         0.016569     -0.017159     -0.043468
     -5.34800    -10.55134     -2.95645        -0.010872      0.014634      0.015330
     -5.34800     -2.99658     -2.95645        -0.006947      0.005370      0.004725
     -5.03650    -12.58750     -4.48772        -0.012920     -0.007611      0.002469
     -5.03650     -5.03274     -4.48772        -0.008212     -0.016955     -0.004881
     -2.55404     -8.81012     -6.95236         0.007674     -0.012121      0.004501
     -3.03749     -8.81012      0.69365         0.032336     -0.083653     -0.005288
     -5.29209     -3.31389     -8.52981        -0.005727     -0.022078      0.015392
     -5.29209    -10.86865     -8.52981         0.030917      0.004211      0.018451
     -2.78191     -7.09127      4.73574        -0.030827      0.012095     -0.024680
     -2.29846     -7.09127     -2.91027        -0.000967      0.027359     -0.026215
     -2.54018     -4.24087      0.91274        -0.056706     -0.044948     -0.012976
     -2.54018    -11.79563      0.91274        -0.020099     -0.018667     -0.009531
     -5.53382     -8.01825     -4.70680         0.020471     -0.010904      0.003772
     -5.05036     -8.01825    -12.35281         0.049663      0.004044      0.001506
     -4.15696     -7.56880      0.00026         0.014291      0.623681      0.692971
     -3.67441     -7.55476     -7.63154         0.006558     -0.006276     -0.004813
     -3.91614    -11.33214     -3.80854         0.006557     -0.027551     -0.027364
     -3.91614     -3.77738     -3.80854        -0.003661      0.005213      0.004310
     -6.92171     -6.52286     -8.93376         0.024834     -0.011734     -0.017892
     -7.40516     -6.52286     -1.28775         0.032812      0.004390     -0.001422
     -0.66883    -10.30024     -2.50631        -0.010770     -0.012807      0.012144
     -0.66883     -2.74548     -2.50631        -0.031284     -0.004366      0.018044
     -0.42711     -8.58666     -6.32932        -0.018666      0.000158      0.014147
     -0.91056     -8.58666      1.31669        -0.011987      0.015797      0.032076
     -7.16344    -12.36404     -5.11076         0.033089     -0.000782     -0.021028
     -7.16344     -4.80928     -5.11076         0.012969      0.007363     -0.015605
 -----------------------------------------------------------------------------------
    total drift:                               -0.000223      0.003818      0.009516
```

## Frequencies at the wave vectors that the supercell holds, in THz

(0.500, 0.500, 0.500): 1.14 1.14 1.47 1.47 1.48 1.48 1.82 1.82 1.82 1.82 2.26 2.26 2.28 2.28 2.68 2.68 2.70 2.70 3.01 3.01 3.13 3.13 3.17 3.17 3.18 3.18 3.68 3.68 3.73 3.73 4.15 4.15 4.18 4.18 4.30 4.30 4.49 4.49 4.78 4.78 5.08 5.08 5.54 5.54 5.59 5.59 6.07 6.07 6.16 6.16 6.43 6.43 6.55 6.55 6.85 6.85 7.41 7.41 7.62 7.62 7.67 7.67 9.02 9.02 9.28 9.28 9.33 9.33 9.60 9.60 9.75 9.75 10.24 10.24 10.26 10.26 10.83 10.83 11.65 11.65 12.20 12.20 13.89 13.89 14.12 14.12 15.03 15.03 15.10 15.10 15.60 15.60 16.25 16.25 16.79 16.79 17.94 17.94 19.03 19.03 20.81 20.81

Further known sources of error: the electrons' incomplete convergence.
